# A search for the first reaction for S11: Sc5Sb2H21

Its self-consistent runs, the preliminary ones and those for corrections included. Energies and band edges depend on the cutoff and k-points, and different programs and functionals share no zero
| Program | Functional | Cutoff (eV) | Cell | Å³/atom | k-points | Energy (eV) | Pressure (GPa) | Largest force (eV/Å) |
| --- | --- | --- | --- | --- | --- | --- | --- | --- |
| VASP | r2scan+rvv10 (spin) | 500 | H2 | 11.780 | 30 | −6.81535 |  | 0.0908 |
| VASP | r2scan+rvv10 | 600 | H2 | 12.342 | 18 | −6.82594 | −0.005 | 0.0026 |
| VASP | r2scan+rvv10 | 600 | H2 | 92.855 | 18 | −6.81724 | 0.263 | 0.1969 |
| VASP | r2scan+rvv10 | 600 | H2 | 10.024 | 6 | −6.82727 | 0.051 | 0.0309 |
| VASP | r2scan+rvv10 | 600 | H2 | 13.000 | 22 | −6.82578 | −0.004 | 0.0021 |
| VASP | r2scan+rvv10 | 600 | H2 | 12.381 | 18 | −6.82589 | 0.002 | 0.0013 |
| VASP | r2scan+rvv10 | 600 | H2 | 12.381 | 75 | −6.82587 | −0.187 | 0.0012 |
| VASP | r2scan+rvv10 (spin) | 500 | Sc6H18 | 7.452 | 7 | −157.78281 |  | 0.0517 |
| VASP | r2scan+rvv10 | 600 | Sc6H18 | 7.340 | 7 | −157.91854 | −0.008 | 0.0097 |
| VASP | r2scan+rvv10 | 600 | Sc6H18 | 7.340 | 24 | −157.90860 | −0.092 | 0.0349 |
| VASP | r2scan+rvv10 | 600 | Sc6H18 | 7.340 | 42 | −157.91564 | −0.067 | 0.0222 |
| VASP | r2scan+rvv10 (spin) | 500 | Sc1N1 | 11.219 | 16 | −27.05366 |  | 0.0000 |
| VASP | r2scan+rvv10 | 600 | Sc1N1 | 11.318 | 16 | −27.06583 | −0.081 | 0.0000 |
| VASP | r2scan+rvv10 | 600 | Sc1N1 | 11.318 | 104 | −27.07398 | −0.255 | 0.0000 |
| VASP | r2scan+rvv10 | 600 | Sc1N1 | 11.318 | 47 | −27.07374 | −0.235 | 0.0000 |
| VASP | r2scan+rvv10 (spin) | 500 | Sc6H18 | 7.458 | 8 | −157.75740 |  | 0.0726 |
| VASP | r2scan+rvv10 | 600 | Sc6H18 | 7.334 | 8 | −157.90394 | 0.070 | 0.0066 |
| VASP | r2scan+rvv10 | 600 | Sc6H18 | 7.334 | 28 | −157.92438 | −0.020 | 0.0293 |
| VASP | r2scan+rvv10 | 600 | Sc6H18 | 7.334 | 15 | −157.91675 | 0.012 | 0.0201 |
| VASP | r2scan+rvv10 | 600 | Sc6H18 | 7.334 | 32 | −157.92174 | 0.005 | 0.0222 |
| VASP | r2scan+rvv10 (spin) | 500 | Sc2H4Sb1 | 11.142 | 10 | −70.84069 |  | 0.0786 |
| VASP | r2scan+rvv10 | 600 | Sc2H4Sb1 | 11.063 | 14 | −70.86997 | 0.103 | 0.0311 |
| VASP | r2scan+rvv10 | 600 | Sc2H4Sb1 | 11.063 | 80 | −70.83976 | 0.179 | 0.0245 |
